# Phonons of GaAgI4 in DFT: Na3LiGa2Cu3Ag3I12

Calculated with VASP (r²SCAN+rVV10) and phonopy.

## The displacements

| Run | Atom | Displacement (Å) | Energy above the undisplaced cell (meV) | Restoring force over displacement (eV/Å²) | Electronic steps |
| --- | --- | --- | --- | --- | --- |
| 1 | Ga 1 | −0.0055 0.0164 −0.0101 | 1.82 | 9.022 | 25 |
| 2 | Ag 6 | −0.0055 0.0164 −0.0101 | 0.57 | 2.577 | 21 |
| 3 | I 11 | −0.0055 0.0164 −0.0101 | 0.35 | 4.856 | 25 |
| 4 | I 11 | 0.0164 0.0055 0.0101 | 0.93 | 1.726 | 22 |
| 5 | I 11 | 0.0055 −0.0164 −0.0101 | 1.31 | 3.565 | 27 |
| 6 | Ga 1 | 0.0055 −0.0164 0.0101 | 1.77 | 8.732 | 21 |
| 7 | Ag 6 | 0.0055 −0.0164 0.0101 | 0.55 | 2.460 | 22 |
| 8 | I 11 | 0.0055 −0.0164 0.0101 | 1.68 | 4.732 | 23 |
| 9 | I 11 | −0.0164 −0.0055 −0.0101 | −0.13 | 1.740 | 26 |
| 10 | I 11 | −0.0055 0.0164 0.0101 | 0.26 | 3.729 | 24 |

## The run that the report quotes

```
DAV:  19    -0.649545601660E+03    0.45955E-04   -0.66363E-07   248   0.778E-03    0.104E-02
DAV:  20    -0.649545590340E+03    0.11320E-04   -0.14585E-06   272   0.426E-03    0.382E-03
DAV:  21    -0.649545592201E+03   -0.18612E-05   -0.30032E-07   232   0.443E-03    0.316E-03
DAV:  22    -0.649545590952E+03    0.12484E-05   -0.11836E-07   240   0.262E-03    0.307E-03
DAV:  23    -0.649545589849E+03    0.11035E-05   -0.82639E-08   224   0.191E-03    0.333E-03
DAV:  24    -0.649545591884E+03   -0.20350E-05   -0.50888E-08   240   0.218E-03    0.141E-03
DAV:  25    -0.649545592777E+03   -0.89277E-06   -0.40191E-08   240   0.148E-03
   1 F= -.64954559E+03 E0= -.64954559E+03  d E =-.541168E-15
```

```
  FREE ENERGIE OF THE ION-ELECTRON SYSTEM (eV)
  ---------------------------------------------------
  free  energy   TOTEN  =      -649.54559278 eV

  energy  without entropy=     -649.54559278  energy(sigma->0) =     -649.54559278
 POSITION                                       TOTAL-FORCE (eV/Angst)
 -----------------------------------------------------------------------------------
      6.31270      3.17548      2.89675         0.051133     -0.151368      0.084200
      0.00000      3.15909     -8.72044         0.000037      0.002348     -0.000197
      3.15908      6.31817     -2.90681         0.000973      0.001048     -0.003529
      9.47725     -0.00000     -2.90681        -0.000746      0.003748      0.001799
      3.15908     -0.00000     -2.90681        -0.002633      0.000603     -0.001581
      0.00000      0.00000      0.00000         0.000722     -0.002453     -0.000029
      3.15908      3.15908     -5.81363         0.004742     -0.005317     -0.003703
      6.31817      6.31817     -0.00000         0.004348      0.006989     -0.006417
      3.15909     -3.15908     -5.81363        -0.000533      0.000825      0.000073
      6.31817      0.00000     -0.00000         0.001640      0.002714      0.002477
      8.08985     -1.62753     -1.47920        -0.035956      0.023414     -0.007244
      1.77168     -1.62753     -1.47920        -0.036062      0.025025     -0.006702
      4.93077      1.53156     -7.29283        -0.002197      0.080182     -0.047411
      8.08985      4.69064     -1.47920        -0.037219      0.022851     -0.005360
      1.77168      4.69064     -1.47920        -0.036184      0.023822     -0.005306
      1.53156      1.38740     -4.33443         0.024313      0.035334      0.009033
      4.69064      4.54648      1.47920        -0.047341      0.094129     -0.052059
     11.00881     -1.77169      1.47920         0.025055      0.036399      0.007153
      1.53156      7.70557     -4.33443         0.025376      0.035125      0.007480
      7.84973      1.38740     -4.33443         0.025034      0.035833      0.006430
      7.94570      1.77168      1.47920        -0.052970     -0.012589      0.024779
      4.78661     -7.70557     -4.33443        -0.026106     -0.037032      0.006715
      4.78661      4.93077     -4.33443        -0.025857     -0.035666      0.008168
     -1.53156      4.93077     -4.33443        -0.024307     -0.039007      0.005953
      4.78661     -1.38740     -4.33443        -0.024165     -0.036250      0.006904
     10.86465     -4.69064     -1.47920         0.040377     -0.009638     -0.004016
      1.38740      4.78661     -7.29283         0.035957     -0.024405     -0.007370
      4.54648      7.94570     -1.47920         0.037813     -0.025246     -0.004533
      1.38740     -1.53156     -7.29283         0.037322     -0.026083     -0.008176
      4.54648      1.62753     -1.47920         0.037434     -0.025336     -0.007529
 -----------------------------------------------------------------------------------
    total drift:                               -0.004070     -0.000832     -0.001472
```

## Frequencies at the wave vectors that the supercell holds, in THz

(−0.200, 0.400, 0.400): 0.65 0.81 0.88 0.99 1.02 1.35 1.57 1.82 1.88 2.12 3.04 3.19 3.50 3.54 4.23 6.31 6.67 6.69
